# Tests for magnetic moments: Ti2Sn3S7O28

The nominal charges in Ti2Sn3S7O28 are Ti +4, Sn +2, S +6 and O -2.

Our DFT code, spin-polarised r²SCAN, polymorph F2 (state F2-1), seeded moments: parallel (some lines and columns)
Crystal: 40 atoms, lattice volume = 545.646 Å³
Starting moments: Σ|m| = 40 μB on 40 of 40 sites
SCF iter   1: F=-45329.012714 eV  dr2=9.15e1  M=2.000 μB ∫|m|=5.487 μB
SCF iter   2: F=-45361.668355 eV  dr2=3.47e1  M=0.800 μB ∫|m|=3.573 μB
SCF iter  12: F=-45379.915007 eV  dr2=5.99e-3  M=0.000 μB ∫|m|=0.248 μB
SCF iter  23: F=-45379.918920 eV  dr2=3.71e-10  M=0.000 μB ∫|m|=0.000 μB
SCF converged after 23 iterations
Magnetization: 0.0000 μB (138.0000 up, 138.0000 down)
Absolute magnetization: 0.0000 μB (∫|ρ↑−ρ↓|, with the PAW one-centre terms)
E sigma→0 (E₀):  -45379.918920 eV

Our DFT code, spin-polarised r²SCAN, polymorph F2 (state F2-1), seeded moments: opposed 1 (some lines and columns)
Crystal: 40 atoms, lattice volume = 545.646 Å³
Starting moments: Σ|m| = 40 μB on 40 of 40 sites
SCF iter   1: F=-45339.626993 eV  dr2=7.88e1  M=-0.548 μB ∫|m|=7.677 μB
SCF iter   2: F=-45371.107018 eV  dr2=1.94e1  M=0.000 μB ∫|m|=6.149 μB
SCF iter  11: F=-45379.918699 eV  dr2=7.73e-5  M=0.000 μB ∫|m|=0.055 μB
SCF iter  21: F=-45379.918920 eV  dr2=1.26e-11  M=0.000 μB ∫|m|=0.000 μB
SCF converged after 21 iterations
Magnetization: 0.0000 μB (138.0000 up, 138.0000 down)
Absolute magnetization: 0.0000 μB (∫|ρ↑−ρ↓|, with the PAW one-centre terms)
E sigma→0 (E₀):  -45379.918920 eV

Our DFT code, spin-polarised r²SCAN, polymorph F2 (state F2-1), seeded moments: opposed 2 (some lines and columns)
Crystal: 40 atoms, lattice volume = 545.646 Å³
Starting moments: Σ|m| = 40 μB on 40 of 40 sites
SCF iter   1: F=-45327.981101 eV  dr2=9.11e1  M=0.719 μB ∫|m|=7.908 μB
SCF iter   2: F=-45366.777357 eV  dr2=2.81e1  M=0.000 μB ∫|m|=5.182 μB
SCF iter  12: F=-45379.918645 eV  dr2=7.07e-5  M=0.000 μB ∫|m|=0.079 μB
SCF iter  22: F=-45379.918920 eV  dr2=2.43e-11  M=0.000 μB ∫|m|=0.000 μB
SCF converged after 22 iterations
Magnetization: 0.0000 μB (138.0000 up, 138.0000 down)
Absolute magnetization: 0.0000 μB (∫|ρ↑−ρ↓|, with the PAW one-centre terms)
E sigma→0 (E₀):  -45379.918920 eV

Our DFT code, spin-polarised r²SCAN, polymorph F3 (state F3-1), seeded moments: parallel (some lines and columns)
Crystal: 40 atoms, lattice volume = 569.420 Å³
Starting moments: Σ|m| = 40 μB on 40 of 40 sites
SCF iter   1: F=-45327.564889 eV  dr2=9.31e1  M=1.993 μB ∫|m|=5.609 μB
SCF iter   2: F=-45370.882886 eV  dr2=2.12e1  M=0.000 μB ∫|m|=3.152 μB
SCF iter  11: F=-45379.990581 eV  dr2=5.78e-5  M=0.000 μB ∫|m|=0.050 μB
SCF iter  21: F=-45379.990703 eV  dr2=1.68e-11  M=0.000 μB ∫|m|=0.000 μB
SCF converged after 21 iterations
Magnetization: 0.0000 μB (138.0000 up, 138.0000 down)
Absolute magnetization: 0.0000 μB (∫|ρ↑−ρ↓|, with the PAW one-centre terms)
E sigma→0 (E₀):  -45379.990703 eV

Our DFT code, spin-polarised r²SCAN, polymorph F3 (state F3-1), seeded moments: opposed 1 (some lines and columns)
Crystal: 40 atoms, lattice volume = 569.420 Å³
Starting moments: Σ|m| = 40 μB on 40 of 40 sites
SCF iter   1: F=-45341.761896 eV  dr2=7.72e1  M=-0.000 μB ∫|m|=7.396 μB
SCF iter   2: F=-45370.922530 eV  dr2=1.97e1  M=0.000 μB ∫|m|=6.198 μB
SCF iter  11: F=-45379.990496 eV  dr2=9.15e-5  M=0.000 μB ∫|m|=0.046 μB
SCF iter  21: F=-45379.990703 eV  dr2=1.33e-11  M=0.000 μB ∫|m|=0.000 μB
SCF converged after 21 iterations
Magnetization: 0.0000 μB (138.0000 up, 138.0000 down)
Absolute magnetization: 0.0000 μB (∫|ρ↑−ρ↓|, with the PAW one-centre terms)
E sigma→0 (E₀):  -45379.990703 eV

Our DFT code, spin-polarised r²SCAN, polymorph F3 (state F3-1), seeded moments: opposed 2 (some lines and columns)
Crystal: 40 atoms, lattice volume = 569.420 Å³
Starting moments: Σ|m| = 40 μB on 40 of 40 sites
SCF iter   1: F=-45341.818173 eV  dr2=7.74e1  M=-0.000 μB ∫|m|=6.584 μB
SCF iter   2: F=-45371.024494 eV  dr2=1.97e1  M=0.000 μB ∫|m|=5.495 μB
SCF iter  11: F=-45379.990495 eV  dr2=7.07e-5  M=0.000 μB ∫|m|=0.049 μB
SCF iter  21: F=-45379.990703 eV  dr2=1.19e-11  M=0.000 μB ∫|m|=0.000 μB
SCF converged after 21 iterations
Magnetization: 0.0000 μB (138.0000 up, 138.0000 down)
Absolute magnetization: 0.0000 μB (∫|ρ↑−ρ↓|, with the PAW one-centre terms)
E sigma→0 (E₀):  -45379.990703 eV

Our DFT code, spin-polarised r²SCAN, polymorph S15, seeded moments: parallel (some lines and columns)
Crystal: 40 atoms, lattice volume = 544.898 Å³
Starting moments: Σ|m| = 40 μB on 40 of 40 sites
SCF iter   1: F=-45326.047184 eV  dr2=9.46e1  M=2.000 μB ∫|m|=5.698 μB
SCF iter   2: F=-45370.785364 eV  dr2=2.10e1  M=0.000 μB ∫|m|=3.154 μB
SCF iter  11: F=-45379.786208 eV  dr2=2.61e-5  M=0.000 μB ∫|m|=0.028 μB
SCF iter  20: F=-45379.786259 eV  dr2=2.33e-11  M=0.000 μB ∫|m|=0.000 μB
SCF converged after 20 iterations
Magnetization: 0.0000 μB (138.0000 up, 138.0000 down)
Absolute magnetization: 0.0000 μB (∫|ρ↑−ρ↓|, with the PAW one-centre terms)
E sigma→0 (E₀):  -45379.786259 eV

Our DFT code, spin-polarised r²SCAN, polymorph S15, seeded moments: opposed 1 (some lines and columns)
Crystal: 40 atoms, lattice volume = 544.898 Å³
Starting moments: Σ|m| = 40 μB on 40 of 40 sites
SCF iter   1: F=-45340.895064 eV  dr2=7.75e1  M=-0.260 μB ∫|m|=7.521 μB
SCF iter   2: F=-45366.690965 eV  dr2=2.73e1  M=-0.000 μB ∫|m|=6.189 μB
SCF iter  11: F=-45379.786042 eV  dr2=5.45e-5  M=0.000 μB ∫|m|=0.059 μB
SCF iter  21: F=-45379.786259 eV  dr2=1.94e-11  M=0.000 μB ∫|m|=0.000 μB
SCF converged after 21 iterations
Magnetization: 0.0000 μB (138.0000 up, 138.0000 down)
Absolute magnetization: 0.0000 μB (∫|ρ↑−ρ↓|, with the PAW one-centre terms)
E sigma→0 (E₀):  -45379.786259 eV

Our DFT code, spin-polarised r²SCAN, polymorph S15, seeded moments: opposed 2 (some lines and columns)
Crystal: 40 atoms, lattice volume = 544.898 Å³
Starting moments: Σ|m| = 40 μB on 40 of 40 sites
SCF iter   1: F=-45338.888666 eV  dr2=7.97e1  M=0.554 μB ∫|m|=6.931 μB
SCF iter   2: F=-45371.275128 eV  dr2=1.92e1  M=0.000 μB ∫|m|=5.385 μB
SCF iter  12: F=-45379.786131 eV  dr2=7.83e-6  M=0.000 μB ∫|m|=0.038 μB
SCF iter  22: F=-45379.786259 eV  dr2=1.19e-11  M=0.000 μB ∫|m|=0.000 μB
SCF converged after 22 iterations
Magnetization: 0.0000 μB (138.0000 up, 138.0000 down)
Absolute magnetization: 0.0000 μB (∫|ρ↑−ρ↓|, with the PAW one-centre terms)
E sigma→0 (E₀):  -45379.786259 eV

Our DFT code, spin-polarised r²SCAN, polymorph S17, seeded moments: parallel (some lines and columns)
Crystal: 40 atoms, lattice volume = 562.644 Å³
Starting moments: Σ|m| = 40 μB on 40 of 40 sites
SCF iter   1: F=-45326.834325 eV  dr2=9.38e1  M=1.916 μB ∫|m|=5.549 μB
SCF iter   2: F=-45371.024149 eV  dr2=2.07e1  M=0.000 μB ∫|m|=3.147 μB
SCF iter  11: F=-45379.866520 eV  dr2=4.60e-5  M=0.000 μB ∫|m|=0.036 μB
SCF iter  20: F=-45379.866597 eV  dr2=3.53e-11  M=0.000 μB ∫|m|=0.000 μB
SCF converged after 20 iterations
Magnetization: 0.0000 μB (138.0000 up, 138.0000 down)
Absolute magnetization: 0.0000 μB (∫|ρ↑−ρ↓|, with the PAW one-centre terms)
E sigma→0 (E₀):  -45379.866597 eV

Our DFT code, spin-polarised r²SCAN, polymorph S17, seeded moments: opposed 1 (some lines and columns)
Crystal: 40 atoms, lattice volume = 562.644 Å³
Starting moments: Σ|m| = 40 μB on 40 of 40 sites
SCF iter   1: F=-45341.574557 eV  dr2=7.73e1  M=-0.000 μB ∫|m|=7.394 μB
SCF iter   2: F=-45370.870565 eV  dr2=1.96e1  M=0.000 μB ∫|m|=6.200 μB
SCF iter  11: F=-45379.866411 eV  dr2=8.74e-5  M=0.000 μB ∫|m|=0.044 μB
SCF iter  21: F=-45379.866597 eV  dr2=4.70e-11  M=0.000 μB ∫|m|=0.000 μB
SCF converged after 21 iterations
Magnetization: 0.0000 μB (138.0000 up, 138.0000 down)
Absolute magnetization: 0.0000 μB (∫|ρ↑−ρ↓|, with the PAW one-centre terms)
E sigma→0 (E₀):  -45379.866597 eV

Our DFT code, spin-polarised r²SCAN, polymorph S17, seeded moments: opposed 2 (some lines and columns)
Crystal: 40 atoms, lattice volume = 562.644 Å³
Starting moments: Σ|m| = 40 μB on 40 of 40 sites
SCF iter   1: F=-45341.547955 eV  dr2=7.75e1  M=0.000 μB ∫|m|=6.537 μB
SCF iter   2: F=-45370.989366 eV  dr2=1.96e1  M=0.000 μB ∫|m|=5.433 μB
SCF iter  12: F=-45379.866504 eV  dr2=4.35e-6  M=0.000 μB ∫|m|=0.036 μB
SCF iter  22: F=-45379.866597 eV  dr2=6.03e-12  M=0.000 μB ∫|m|=0.000 μB
SCF converged after 22 iterations
Magnetization: 0.0000 μB (138.0000 up, 138.0000 down)
Absolute magnetization: 0.0000 μB (∫|ρ↑−ρ↓|, with the PAW one-centre terms)
E sigma→0 (E₀):  -45379.866597 eV

Our DFT code, spin-polarised r²SCAN, polymorph S21, seeded moments: parallel (some lines and columns)
Crystal: 40 atoms, lattice volume = 571.325 Å³
Starting moments: Σ|m| = 40 μB on 40 of 40 sites
SCF iter   1: F=-45326.405391 eV  dr2=9.42e1  M=1.928 μB ∫|m|=5.565 μB
SCF iter   2: F=-45370.874648 eV  dr2=2.07e1  M=0.000 μB ∫|m|=3.150 μB
SCF iter  11: F=-45379.732831 eV  dr2=4.40e-5  M=0.000 μB ∫|m|=0.035 μB
SCF iter  20: F=-45379.732904 eV  dr2=3.29e-11  M=0.000 μB ∫|m|=0.000 μB
SCF converged after 20 iterations
Magnetization: 0.0000 μB (138.0000 up, 138.0000 down)
Absolute magnetization: 0.0000 μB (∫|ρ↑−ρ↓|, with the PAW one-centre terms)
E sigma→0 (E₀):  -45379.732904 eV

Our DFT code, spin-polarised r²SCAN, polymorph S21, seeded moments: opposed 1 (some lines and columns)
Crystal: 40 atoms, lattice volume = 571.325 Å³
Starting moments: Σ|m| = 40 μB on 40 of 40 sites
SCF iter   1: F=-45341.295431 eV  dr2=7.76e1  M=-0.000 μB ∫|m|=7.379 μB
SCF iter   2: F=-45370.739228 eV  dr2=1.96e1  M=0.000 μB ∫|m|=6.190 μB
SCF iter  11: F=-45379.732732 eV  dr2=8.02e-5  M=0.000 μB ∫|m|=0.042 μB
SCF iter  21: F=-45379.732904 eV  dr2=3.60e-11  M=0.000 μB ∫|m|=0.000 μB
SCF converged after 21 iterations
Magnetization: 0.0000 μB (138.0000 up, 138.0000 down)
Absolute magnetization: 0.0000 μB (∫|ρ↑−ρ↓|, with the PAW one-centre terms)
E sigma→0 (E₀):  -45379.732904 eV

Our DFT code, spin-polarised r²SCAN, polymorph S21, seeded moments: opposed 2 (some lines and columns)
Crystal: 40 atoms, lattice volume = 571.325 Å³
Starting moments: Σ|m| = 40 μB on 40 of 40 sites
SCF iter   1: F=-45335.741945 eV  dr2=8.33e1  M=-0.915 μB ∫|m|=6.831 μB
SCF iter   2: F=-45365.154974 eV  dr2=3.07e1  M=0.000 μB ∫|m|=5.020 μB
SCF iter  11: F=-45379.732755 eV  dr2=9.68e-5  M=0.000 μB ∫|m|=0.054 μB
SCF iter  21: F=-45379.732904 eV  dr2=2.29e-11  M=0.000 μB ∫|m|=0.000 μB
SCF converged after 21 iterations
Magnetization: 0.0000 μB (138.0000 up, 138.0000 down)
Absolute magnetization: 0.0000 μB (∫|ρ↑−ρ↓|, with the PAW one-centre terms)
E sigma→0 (E₀):  -45379.732904 eV

Our DFT code, spin-polarised r²SCAN, polymorph S22, seeded moments: parallel (some lines and columns)
Crystal: 40 atoms, lattice volume = 565.243 Å³
Starting moments: Σ|m| = 40 μB on 40 of 40 sites
SCF iter   1: F=-45329.261712 eV  dr2=9.06e1  M=2.000 μB ∫|m|=5.439 μB
SCF iter   2: F=-45367.253248 eV  dr2=2.81e1  M=0.009 μB ∫|m|=3.177 μB
SCF iter  11: F=-45379.632420 eV  dr2=9.07e-5  M=0.000 μB ∫|m|=0.045 μB
SCF iter  21: F=-45379.632528 eV  dr2=3.93e-11  M=0.000 μB ∫|m|=0.000 μB
SCF converged after 21 iterations
Magnetization: 0.0000 μB (138.0000 up, 138.0000 down)
Absolute magnetization: 0.0000 μB (∫|ρ↑−ρ↓|, with the PAW one-centre terms)
E sigma→0 (E₀):  -45379.632528 eV

Our DFT code, spin-polarised r²SCAN, polymorph S22, seeded moments: opposed 1 (some lines and columns)
Crystal: 40 atoms, lattice volume = 565.243 Å³
Starting moments: Σ|m| = 40 μB on 40 of 40 sites
SCF iter   1: F=-45341.880522 eV  dr2=7.63e1  M=-0.036 μB ∫|m|=7.502 μB
SCF iter   2: F=-45370.603003 eV  dr2=1.97e1  M=0.000 μB ∫|m|=6.243 μB
SCF iter  11: F=-45379.632326 eV  dr2=1.05e-4  M=0.000 μB ∫|m|=0.044 μB
SCF iter  21: F=-45379.632528 eV  dr2=2.08e-11  M=0.000 μB ∫|m|=0.000 μB
SCF converged after 21 iterations
Magnetization: 0.0000 μB (138.0000 up, 138.0000 down)
Absolute magnetization: 0.0000 μB (∫|ρ↑−ρ↓|, with the PAW one-centre terms)
E sigma→0 (E₀):  -45379.632528 eV

Our DFT code, spin-polarised r²SCAN, polymorph S22, seeded moments: opposed 2 (some lines and columns)
Crystal: 40 atoms, lattice volume = 565.243 Å³
Starting moments: Σ|m| = 40 μB on 40 of 40 sites
SCF iter   1: F=-45340.628550 eV  dr2=7.78e1  M=0.000 μB ∫|m|=6.803 μB
SCF iter   2: F=-45366.571369 eV  dr2=2.75e1  M=-0.000 μB ∫|m|=5.408 μB
SCF iter  12: F=-45379.632414 eV  dr2=2.16e-5  M=0.000 μB ∫|m|=0.038 μB
SCF iter  22: F=-45379.632528 eV  dr2=3.69e-11  M=0.000 μB ∫|m|=0.000 μB
SCF converged after 22 iterations
Magnetization: 0.0000 μB (138.0000 up, 138.0000 down)
Absolute magnetization: 0.0001 μB (∫|ρ↑−ρ↓|, with the PAW one-centre terms)
E sigma→0 (E₀):  -45379.632528 eV

Our DFT code, spin-polarised r²SCAN, polymorph S9, seeded moments: parallel (some lines and columns)
Crystal: 40 atoms, lattice volume = 549.193 Å³
Starting moments: Σ|m| = 40 μB on 40 of 40 sites
SCF iter   1: F=-45328.801520 eV  dr2=9.16e1  M=1.995 μB ∫|m|=5.570 μB
SCF iter   2: F=-45370.749691 eV  dr2=2.13e1  M=0.000 μB ∫|m|=3.146 μB
SCF iter  11: F=-45379.916396 eV  dr2=4.58e-5  M=0.000 μB ∫|m|=0.038 μB
SCF iter  21: F=-45379.916480 eV  dr2=1.25e-11  M=0.000 μB ∫|m|=0.000 μB
SCF converged after 21 iterations
Magnetization: 0.0000 μB (138.0000 up, 138.0000 down)
Absolute magnetization: 0.0000 μB (∫|ρ↑−ρ↓|, with the PAW one-centre terms)
E sigma→0 (E₀):  -45379.916480 eV

Our DFT code, spin-polarised r²SCAN, polymorph S9, seeded moments: opposed 1 (some lines and columns)
Crystal: 40 atoms, lattice volume = 549.193 Å³
Starting moments: Σ|m| = 40 μB on 40 of 40 sites
SCF iter   1: F=-45341.960195 eV  dr2=7.68e1  M=-0.002 μB ∫|m|=7.394 μB
SCF iter   2: F=-45370.818645 eV  dr2=1.98e1  M=0.000 μB ∫|m|=6.215 μB
SCF iter  11: F=-45379.916312 eV  dr2=6.80e-5  M=0.000 μB ∫|m|=0.041 μB
SCF iter  21: F=-45379.916480 eV  dr2=1.09e-11  M=0.000 μB ∫|m|=0.000 μB
SCF converged after 21 iterations
Magnetization: 0.0000 μB (138.0000 up, 138.0000 down)
Absolute magnetization: 0.0000 μB (∫|ρ↑−ρ↓|, with the PAW one-centre terms)
E sigma→0 (E₀):  -45379.916480 eV

Our DFT code, spin-polarised r²SCAN, polymorph S9, seeded moments: opposed 2 (some lines and columns)
Crystal: 40 atoms, lattice volume = 549.193 Å³
Starting moments: Σ|m| = 40 μB on 40 of 40 sites
SCF iter   1: F=-45341.846986 eV  dr2=7.73e1  M=-0.003 μB ∫|m|=6.419 μB
SCF iter   2: F=-45370.940091 eV  dr2=1.98e1  M=0.000 μB ∫|m|=5.273 μB
SCF iter  11: F=-45379.916345 eV  dr2=7.41e-5  M=0.000 μB ∫|m|=0.039 μB
SCF iter  21: F=-45379.916480 eV  dr2=7.66e-12  M=0.000 μB ∫|m|=0.000 μB
SCF converged after 21 iterations
Magnetization: 0.0000 μB (138.0000 up, 138.0000 down)
Absolute magnetization: 0.0000 μB (∫|ρ↑−ρ↓|, with the PAW one-centre terms)
E sigma→0 (E₀):  -45379.916480 eV
